# A search for hops corrected by DFT for SrB4O7: Sr2SnB12O21

Its self-consistent runs
| Program | Functional | Cutoff (eV) | Cell | Å³/atom | k-points | Energy (eV) | Pressure (GPa) | Largest force (eV/Å) |
| --- | --- | --- | --- | --- | --- | --- | --- | --- |
| VASP | r2scan+rvv10 (charge +2) | 600 | Sr8B32O55 | 8.392 | 1 | −991.34396 | −3.781 | 0.3306 |
| VASP | r2scan+rvv10 (charge +2) | 600 | Sr8B32O55 | 8.392 | 1 | −991.37744 | −3.046 | 0.0212 |
| VASP | r2scan+rvv10 (charge +2) | 600 | Sr8B32O55 | 8.392 | 1 | −991.11723 | −3.836 | 0.3419 |
| VASP | r2scan+rvv10 (charge +2) | 600 | Sr8B32O55 | 8.392 | 1 | −991.14827 | −3.123 | 0.0483 |
| VASP | r2scan+rvv10 (charge +2) | 600 | Sr8B32O55 | 8.392 | 1 | −991.17776 | −3.903 | 0.2324 |
| VASP | r2scan+rvv10 (charge +2) | 600 | Sr8B32O55 | 8.392 | 1 | −991.21539 | −3.146 | 0.0340 |
| VASP | r2scan+rvv10 (charge +2) | 600 | Sr8B32O55 | 8.392 | 1 | −990.98460 | −3.301 | 0.2423 |
| VASP | r2scan+rvv10 (charge +2) | 600 | Sr8B32O55 | 8.392 | 1 | −991.02227 | −2.608 | 0.0366 |
| VASP | r2scan+rvv10 (charge +2) | 600 | Sr8B32O55 | 8.392 | 1 | −990.05428 | −3.221 | 0.2454 |
| VASP | r2scan+rvv10 (charge +2) | 600 | Sr8B32O55 | 8.392 | 1 | −990.09120 | −2.471 | 0.0520 |
| VASP | r2scan+rvv10 (charge +2) | 600 | Sr8B32O55 | 8.392 | 1 | −990.22218 | −3.141 | 0.2210 |
| VASP | r2scan+rvv10 (charge +2) | 600 | Sr8B32O55 | 8.392 | 1 | −990.25997 | −2.446 | 0.0412 |
| VASP | r2scan+rvv10 (charge +2) | 600 | Sr8B32O55 | 8.392 | 1 | −989.99793 | −2.784 | 0.2794 |
| VASP | r2scan+rvv10 (charge +2) | 600 | Sr8B32O55 | 8.392 | 1 | −990.03186 | −2.174 | 0.0520 |
| VASP | r2scan+rvv10 (charge +2) | 600 | Sr8B32O55 | 8.392 | 1 | −990.08112 | −3.527 | 0.2880 |
| VASP | r2scan+rvv10 (charge +2) | 600 | Sr8B32O55 | 8.392 | 1 | −990.11504 | −2.739 | 0.0290 |
| VASP | r2scan+rvv10 (charge +2) | 600 | Sr8B32O55 | 8.392 | 1 | −990.29630 | −3.087 | 0.3253 |
| VASP | r2scan+rvv10 (charge +2) | 600 | Sr8B32O55 | 8.392 | 1 | −990.32287 | −2.397 | 0.0479 |
